# Local structure and the atoms' vibrations: In2Ni3Si3, polymorph S4

The nominal charges in In2Ni3Si3 are In +3, Ni +2 and Si -4.

Local structure and the atoms' vibrations of polymorph S4: near contacts, from the learned potential's harmonic phonons
| Pair | Contacts in the primitive cell | Mean length (Å) | Static variance (Å²) | Thermal σ² at 20 K (Å²) | At 300 K | Range of lengths (Å) | Range of σ² at 300 K |
| --- | --- | --- | --- | --- | --- | --- | --- |
| Si–Si | 34 | 2.708 | 0.0167 | 0.0046 | 0.0105 | 2.446 to 2.903 | 0.0050 to 0.0214 |
| Si–Ni | 136 | 2.387 | 0.0072 | 0.0034 | 0.0076 | 2.254 to 2.651 | 0.0042 to 0.0309 |
| In–Si from 2.82 Å | 16 | 2.877 | 0.0011 | 0.0036 | 0.0121 | 2.824 to 2.908 | 0.0064 to 0.0144 |
| In–Si from 3.21 Å | 20 | 3.299 | 0.0058 | 0.0038 | 0.0125 | 3.206 to 3.372 | 0.0110 to 0.0161 |
| Ni–Ni | 40 | 2.510 | 0.0071 | 0.0025 | 0.0057 | 2.391 to 2.663 | 0.0033 to 0.0092 |
| In–Ni from 2.60 Å | 24 | 2.667 | 0.0042 | 0.0026 | 0.0086 | 2.599 to 2.762 | 0.0060 to 0.0131 |
| In–Ni from 3.00 Å | 4 | 3.013 | 0.0001 | 0.0057 | 0.0388 | 3.005 to 3.022 | 0.0371 to 0.0404 |
| In–In | 30 | 3.011 | 0.0025 | 0.0031 | 0.0170 | 2.909 to 3.066 | 0.0096 to 0.0255 |

The atoms' vibrations in S4, where β is the reduced partition function ratio for a nominal isotope one unit heavier than the element's mean mass
| Element | Kinetic energy at 300 K (meV) | Mean force constant (N/m) | 1000 ln β per mass unit at 300 K | At 600 K |
| --- | --- | --- | --- | --- |
| Si | 45.10 | 147 | 8.41 | 2.17 |
| Ni | 42.11 | 160 | 2.16 | 0.55 |
| In | 39.55 | 71 | 0.26 | 0.07 |

Limits and warnings
The motion is harmonic, so the peaks are symmetric. These values have no error bar of their own. In a shaken cell the potential's harmonic forces are 1.00 times r²SCAN+rVV10's, and σ² goes as the inverse square root of that ratio when cold and as its inverse when hot.
For these phonons DFT's structure of S4 was relaxed afresh in the learned potential, which changed it by 0.2% in volume and up to 0.53 Å in an atom's place. The phonons are those of the result, which can differ from the search's structure too.
With the force constants interpolated between the supercell's own wave vectors, S4 has imaginary modes down to 0.20i THz, which are left out of any sum that meets them. At q = (1/2, 0, −1/4) in the conventional cell's reciprocal axes, interpolation gives 0.20i THz, and a supercell that holds that wave vector gives 0.19i THz. So the potential has a weak instability there, and values that hang on the lowest modes are unsure.
In S4 40% of the rms force at 600 K isn't harmonic, so its values at that temperature and above are rough.
For In in S4 48% of the rms force isn't harmonic at 300 K, so that element's motion is rough from there.
No separate long-range electric term is added to the phonons, so the splitting of longitudinal from transverse optical modes is missing at Γ and rough near it.
Neutrons are strongly absorbed by natural In, and that absorption is left out.

Wall time and hardware
The phonons, the pair distributions and the neutron spectra together, in the learned potential, for S4 (64 atoms in the cell): 136 s on one H100 and 20 CPU cores, both shared with up to five other calculations.
